# A search for the first reaction for F2-1: Y12ZnSn4

Its self-consistent runs, the preliminary ones and those for corrections included. Energies and band edges depend on the cutoff and k-points, and different programs and functionals share no zero
| Program | Functional | Cutoff (eV) | Cell | Å³/atom | k-points | Energy (eV) | Pressure (GPa) | Largest force (eV/Å) |
| --- | --- | --- | --- | --- | --- | --- | --- | --- |
| VASP | r2scan+rvv10 (spin) | 500 | Y10Sn6 | 28.647 | 4 | −361.02532 |  | 0.0621 |
| VASP | r2scan+rvv10 (spin) | 600 | Y10Sn6 | 28.359 | 9 | −360.97263 | 0.002 | 0.0121 |
| VASP | r2scan+rvv10 (spin) | 600 | Y10Sn6 | 28.359 | 9 | −360.97263 | 0.007 | 0.0124 |
| VASP | r2scan+rvv10 (spin) | 500 | Y10Sn6 | 28.359 | 12 | −360.92973 |  | 0.0174 |
| VASP | r2scan+rvv10 | 500 | Y10Sn6 | 28.359 | 12 | −360.91715 |  | 0.0025 |
| VASP | r2scan+rvv10 (spin) | 600 | Y10Sn6 | 28.359 | 20 | −360.94903 | 0.005 | 0.0122 |
| VASP | r2scan+rvv10 (spin) | 500 | Y8Zn4 | 25.860 | 9 | −197.83976 |  | 0.1263 |
| VASP | r2scan+rvv10 | 600 | Y8Zn4 | 25.525 | 9 | −197.87059 | −0.041 | 0.0048 |
| VASP | r2scan+rvv10 | 600 | Y8Zn4 | 25.525 | 30 | −197.90396 | 0.138 | 0.0813 |
| VASP | r2scan+rvv10 (spin) | 500 | Y8Zn4 | 25.525 | 24 | −197.89716 |  | 0.0914 |
| VASP | r2scan+rvv10 | 500 | Y8Zn4 | 25.525 | 24 | −197.89714 |  | 0.0908 |
| VASP | r2scan+rvv10 | 600 | Y8Zn4 | 25.525 | 39 | −197.90337 | 0.166 | 0.0842 |
| VASP | r2scan+rvv10 (spin) | 500 | Al10O16 | 9.125 | 8 | −240.58110 |  | 0.3450 |
| VASP | r2scan+rvv10 (spin) | 600 | Al10O16 | 9.067 | 8 | −240.60409 | 0.069 | 0.0064 |
| VASP | r2scan+rvv10 | 500 | Al10O16 | 9.067 | 10 | −240.20850 |  | 0.4607 |
| VASP | r2scan+rvv10 (spin) | 500 | Al10O16 | 9.067 | 10 | −240.61186 |  | 0.0063 |
| VASP | r2scan+rvv10 (spin) | 500 | Al10O16 | 9.067 | 10 | −240.59540 |  | 0.0713 |
| VASP | r2scan+rvv10 (spin) | 500 | Al10O16 | 9.067 | 18 | −240.40103 |  | 0.2468 |
| VASP | r2scan+rvv10 (spin) | 600 | Al10O16 | 9.067 | 24 | −240.60616 | 0.078 | 0.0062 |
| VASP | r2scan+rvv10 (spin) | 500 | Al4O6 | 8.514 | 13 | −95.09788 |  | 0.0294 |
| VASP | r2scan+rvv10 | 600 | Al4O6 | 8.441 | 10 | −95.10422 | 0.030 | 0.0027 |
| VASP | r2scan+rvv10 | 600 | Al4O6 | 8.441 | 32 | −95.10554 | 0.064 | 0.0028 |
| VASP | r2scan+rvv10 (spin) | 500 | Al4O6 | 9.364 | 20 | −94.79500 |  | 0.0631 |
| VASP | r2scan+rvv10 | 600 | Al4O6 | 9.300 | 13 | −94.79479 | 0.026 | 0.0050 |
| VASP | r2scan+rvv10 | 600 | Al4O6 | 9.300 | 69 | −94.79678 | 0.013 | 0.0050 |
| VASP | r2scan+rvv10 (spin) | 500 | Al16O24 | 8.998 | 8 | −379.15759 |  | 0.0680 |
| VASP | r2scan+rvv10 | 600 | Al16O24 | 8.921 | 6 | −379.18509 | −0.020 | 0.0148 |
| VASP | r2scan+rvv10 | 600 | Al16O24 | 8.921 | 18 | −379.18873 | 0.034 | 0.0150 |
| VASP | r2scan+rvv10 (spin) | 500 | Y4Al4 | 23.692 | 12 | −110.85434 |  | 0.2432 |
| VASP | r2scan+rvv10 | 600 | Y4Al4 | 23.359 | 12 | −110.81820 | −0.017 | 0.0074 |
| VASP | r2scan+rvv10 (spin) | 500 | Y4Al4 | 23.359 | 32 | −110.78075 |  | 0.0812 |
| VASP | r2scan+rvv10 | 500 | Y4Al4 | 23.359 | 32 | −110.78073 |  | 0.0812 |
| VASP | r2scan+rvv10 | 600 | Y4Al4 | 23.359 | 48 | −110.78016 | −0.012 | 0.0660 |
| VASP | r2scan+rvv10 (spin) | 500 | Y16O24 | 14.932 | 3 | −616.49369 |  | 0.0348 |
| VASP | r2scan+rvv10 | 600 | Y16O24 | 14.838 | 3 | −616.45415 | 0.051 | 0.0032 |
| VASP | r2scan+rvv10 | 600 | Y16O24 | 14.838 | 7 | −616.45543 | 0.046 | 0.0032 |
| VASP | r2scan+rvv10 (spin) | 500 | Y10Al4Sn2 | 27.070 | 5 | −284.97028 |  | 0.1083 |
| VASP | r2scan+rvv10 (spin) | 600 | Y10Al4Sn2 | 27.181 | 5 | −284.99521 | −0.034 | 0.0111 |
| VASP | r2scan+rvv10 | 500 | Y10Al4Sn2 | 27.181 | 12 | −284.84938 |  | 0.0370 |
| VASP | r2scan+rvv10 (spin) | 500 | Y10Al4Sn2 | 27.181 | 12 | −284.87198 |  | 0.0561 |
| VASP | r2scan+rvv10 (spin) | 600 | Y10Al4Sn2 | 27.181 | 18 | −284.88759 | 0.008 | 0.0507 |
| VASP | r2scan+rvv10 (spin) | 500 | Y5Al1Zn4 | 22.872 | 6 | −144.93509 |  | 0.1232 |
| VASP | r2scan+rvv10 (spin) | 600 | Y5Al1Zn4 | 22.549 | 10 | −145.07107 | 0.035 | 0.0160 |
| VASP | r2scan+rvv10 | 500 | Y5Al1Zn4 | 22.549 | 20 | −145.05864 |  | 0.0769 |
| VASP | r2scan+rvv10 (spin) | 500 | Y5Al1Zn4 | 22.549 | 20 | −145.05873 |  | 0.0761 |
| VASP | r2scan+rvv10 (spin) | 500 | Y5Al1Zn4 | 22.549 | 20 | −145.05879 |  | 0.0758 |
| VASP | r2scan+rvv10 (spin) | 600 | Y5Al1Zn4 | 22.549 | 40 | −145.07273 | 0.161 | 0.1006 |
| VASP | r2scan+rvv10 (spin) | 600 | Y5Al1Zn4 | 22.549 | 40 | −145.07273 | 0.184 | 0.1007 |
| VASP | r2scan+rvv10 (spin) | 500 | Y16Al13 | 24.888 | 6 | −420.32992 |  | 0.1881 |
| VASP | r2scan+rvv10 (spin) | 600 | Y16Al13 | 24.736 | 6 | −420.46998 | −0.009 | 0.0084 |
| VASP | r2scan+rvv10 | 500 | Y16Al13 | 24.736 | 8 | −420.34623 |  | 0.0731 |
| VASP | r2scan+rvv10 (spin) | 500 | Y16Al13 | 24.736 | 8 | −420.40389 |  | 0.0707 |
| VASP | r2scan+rvv10 (spin) | 600 | Y16Al13 | 24.736 | 15 | −420.46203 | 0.050 | 0.0248 |
| VASP | r2scan+rvv10 (spin) | 500 | Y6Al2Zn4 | 23.003 | 7 | −172.83623 |  | 0.0636 |
| VASP | r2scan+rvv10 | 600 | Y6Al2Zn4 | 22.794 | 7 | −172.84678 | 0.005 | 0.0088 |
| VASP | r2scan+rvv10 (spin) | 500 | Y6Al2Zn4 | 22.794 | 19 | −172.76506 |  | 0.0464 |
| VASP | r2scan+rvv10 | 500 | Y6Al2Zn4 | 22.794 | 19 | −172.76507 |  | 0.0482 |
| VASP | r2scan+rvv10 | 600 | Y6Al2Zn4 | 22.794 | 31 | −172.75392 | −0.065 | 0.0392 |
| VASP | r2scan+rvv10 (spin) | 500 | Y10Zn4Sn2 | 26.241 | 5 | −291.28229 |  | 0.1071 |
| VASP | r2scan+rvv10 | 600 | Y10Zn4Sn2 | 26.167 | 6 | −291.33690 | 0.001 | 0.0044 |
| VASP | r2scan+rvv10 (spin) | 500 | Y10Zn4Sn2 | 26.167 | 12 | −291.31287 |  | 0.0148 |
| VASP | r2scan+rvv10 | 500 | Y10Zn4Sn2 | 26.167 | 12 | −291.31288 |  | 0.0154 |
| VASP | r2scan+rvv10 | 600 | Y10Zn4Sn2 | 26.167 | 18 | −291.31903 | 0.045 | 0.0126 |
| VASP | r2scan+rvv10 (spin) | 500 | Y8Al4 | 26.676 | 8 | −191.36931 |  | 0.1044 |
| VASP | r2scan+rvv10 (spin) | 600 | Y8Al4 | 26.540 | 12 | −191.39162 | 0.021 | 0.0044 |
| VASP | r2scan+rvv10 (spin) | 600 | Y8Al4 | 26.539 | 12 | −191.39160 | 0.024 | 0.0054 |
| VASP | r2scan+rvv10 (spin) | 500 | Y8Al4 | 26.540 | 24 | −191.37496 |  | 0.0100 |
| VASP | r2scan+rvv10 | 500 | Y8Al4 | 26.540 | 24 | −191.37496 |  | 0.0094 |
| VASP | r2scan+rvv10 | 600 | Y8Al4 | 26.540 | 36 | −191.38291 | −0.039 | 0.0155 |
| VASP | r2scan+rvv10 (spin) | 500 | Y20Al12 | 26.630 | 4 | −493.40525 |  | 0.1382 |
| VASP | r2scan+rvv10 (spin) | 600 | Y20Al12 | 27.012 | 4 | −493.51012 | 0.006 | 0.0144 |
| VASP | r2scan+rvv10 | 500 | Y20Al12 | 27.012 | 9 | −493.28655 |  | 0.0429 |
| VASP | r2scan+rvv10 (spin) | 500 | Y20Al12 | 27.012 | 9 | −493.39949 |  | 0.0520 |
| VASP | r2scan+rvv10 (spin) | 600 | Y20Al12 | 27.012 | 12 | −493.40922 | −0.005 | 0.0453 |
| VASP | r2scan+rvv10 (spin) | 500 | Y4Zn3Al1 | 22.951 | 12 | −115.69396 |  | 0.0946 |
| VASP | r2scan+rvv10 | 600 | Y4Zn3Al1 | 22.649 | 16 | −115.73782 | 0.018 | 0.0172 |
| VASP | r2scan+rvv10 (spin) | 500 | Y4Zn3Al1 | 22.649 | 36 | −115.73172 |  | 0.0502 |
| VASP | r2scan+rvv10 | 500 | Y4Zn3Al1 | 22.649 | 36 | −115.73172 |  | 0.0452 |
| VASP | r2scan+rvv10 | 600 | Y4Zn3Al1 | 22.649 | 56 | −115.72426 | 0.080 | 0.0439 |
| VASP | r2scan+rvv10 (spin) | 500 | Y1Zn1 | 22.604 | 10 | −29.30969 |  | 0.0000 |
| VASP | r2scan+rvv10 (spin) | 600 | Y1Zn1 | 22.420 | 28 | −29.35036 | −0.002 | 0.0000 |
| VASP | r2scan+rvv10 (spin) | 600 | Y1Zn1 | 22.420 | 28 | −29.35036 | 0.001 | 0.0000 |
| VASP | r2scan+rvv10 (spin) | 500 | Y1Zn1 | 22.420 | 44 | −29.35197 |  | 0.0000 |
| VASP | r2scan+rvv10 | 500 | Y1Zn1 | 22.420 | 44 | −29.35197 |  | 0.0000 |
| VASP | r2scan+rvv10 | 600 | Y1Zn1 | 22.420 | 110 | −29.34952 | 0.065 | 0.0000 |
| VASP | r2scan+rvv10 (spin) | 500 | Y2Al1Zn1 | 23.117 | 8 | −57.05041 |  | 0.0000 |
| VASP | r2scan+rvv10 | 600 | Y2Al1Zn1 | 22.865 | 10 | −57.05685 | −0.014 | 0.0000 |
| VASP | r2scan+rvv10 (spin) | 500 | Y2Al1Zn1 | 22.865 | 20 | −57.02961 |  | 0.0000 |
| VASP | r2scan+rvv10 | 500 | Y2Al1Zn1 | 22.865 | 20 | −57.02959 |  | 0.0000 |
| VASP | r2scan+rvv10 | 600 | Y2Al1Zn1 | 22.865 | 56 | −57.04501 | 0.230 | 0.0000 |
| VASP | r2scan+rvv10 (spin) | 500 | Y8Al8 | 23.601 | 8 | −221.68872 |  | 0.1372 |
| VASP | r2scan+rvv10 | 600 | Y8Al8 | 23.348 | 10 | −221.75636 | 0.013 | 0.0029 |
| VASP | r2scan+rvv10 (spin) | 500 | Y8Al8 | 23.348 | 22 | −221.72284 |  | 0.0644 |
| VASP | r2scan+rvv10 | 500 | Y8Al8 | 23.348 | 22 | −221.72283 |  | 0.0641 |
| VASP | r2scan+rvv10 | 600 | Y8Al8 | 23.348 | 36 | −221.72631 | 0.047 | 0.0625 |
| VASP | r2scan+rvv10 (spin) | 500 | Y6Zn5Al1 | 22.894 | 10 | −174.42713 |  | 0.0795 |
| VASP | r2scan+rvv10 (spin) | 600 | Y6Zn5Al1 | 22.644 | 10 | −174.45799 | −0.106 | 0.0064 |
| VASP | r2scan+rvv10 | 500 | Y6Zn5Al1 | 22.644 | 28 | −174.42456 |  | 0.0349 |
| VASP | r2scan+rvv10 (spin) | 500 | Y6Zn5Al1 | 22.644 | 28 | −174.42452 |  | 0.0362 |
| VASP | r2scan+rvv10 (spin) | 500 | Y6Zn5Al1 | 22.644 | 28 | −174.42456 |  | 0.0349 |
| VASP | r2scan+rvv10 (spin) | 600 | Y6Zn5Al1 | 22.644 | 40 | −174.40508 | −0.154 | 0.0489 |
| VASP | r2scan+rvv10 (spin) | 600 | Y6Zn5Al1 | 22.644 | 40 | −174.40508 | −0.154 | 0.0488 |
